# The study of a defect in HSE06 for F1-1: Si4SnPbO12

Its self-consistent runs, the preliminary ones and those for corrections included. Energies and band edges depend on the cutoff and k-points, and different programs and functionals share no zero. A gap that is reported also takes in k-points off these meshes
| Program | Functional | Cutoff (eV) | Cell | Å³/atom | k-points | Energy (eV) | Band edges on its mesh (eV) | Pressure (GPa) | Largest force (eV/Å) |
| --- | --- | --- | --- | --- | --- | --- | --- | --- | --- |
| Our DFT code | r2scan+rvv10 | 500 | Pb1Sn1Si4O12 | 9.348 | 12 | −27341.16239 | 9.0552 11.3514 | −0.421 | 0.0342 |
| Our DFT code | r2scan+rvv10 | 500 | Pb1Sn1Si4O12 | 9.333 | 12 | −27341.16291 | 9.0797 11.3997 | 0.007 | 0.0021 |
| Our DFT code | r2scan+rvv10 | 500 | Pb1Sn1Si4O12 | 9.333 | 40 | −27341.16310 | 9.0902 11.3999 | 0.009 | 0.0018 |
| Our DFT code | r2scan (the frozen core as stored) | 500 | Pb1Sn1Si4O12 | 9.333 | 12 | −27350.92444 | 9.0860 11.4091 | 1.241 | 0.0558 |
| Our DFT code | r2scan (the frozen core as stored) | 500 | Pb1Sn1Si4O12 | 9.333 | 40 | −27350.92463 | 9.0964 11.4091 | 1.244 | 0.0560 |
| Our DFT code | r2scan (the frozen core as stored) | 500 | Pb1Sn1Si4O12 | 9.333 | 40 | −27350.92463 | 9.0964 11.4091 |  |  |
| Our DFT code | hse06 (the frozen core as stored) | 500 | Pb1Sn1Si4O12 | 9.333 | 12 | −27300.48959 | 8.1972 11.6297 |  |  |
| Our DFT code | r2scan (the frozen core as stored) | 500 | Pb1Sn1Si4O12 | 9.333 | 24 | −27350.92460 | 9.0934 11.4091 | 1.243 | 0.0560 |
| VASP | r2scan | 420 | Pb1Sn1Si4O12 | 9.333 | 24 | −231.53957 |  | −1.467 | 0.0549 |
| VASP | r2scan+rvv10 | 420 | Pb1Sn1Si4O12 | 9.333 | 24 | −228.82442 |  | −2.792 | 0.0219 |
| Our DFT code | r2scan | 500 | Pb1Sn1Si4O12 | 9.333 | 12 | −27350.96491 | 9.0898 11.4160 | 1.431 | 0.0331 |
| Our DFT code | r2scan | 500 | Pb1Sn1Si4O12 | 9.333 | 40 | −27350.96509 | 9.1001 11.4161 | 1.433 | 0.0333 |
| Our DFT code | r2scan | 500 | Pb1Sn1Si4O12 | 9.333 | 12 | −27350.96491 | 9.0898 11.4161 |  |  |
| Our DFT code | r2scan | 500 | Pb1Sn1Si4O12 | 9.333 | 17 | −27350.96502 | 9.0970 11.4160 |  |  |

Its other runs
| Program | Run | Functional | Cutoff or basis | Atoms | k-mesh | Charge | Energy (eV) | Levels round the gap (eV) |
| --- | --- | --- | --- | --- | --- | --- | --- | --- |
| VASP | supercell | pbesol | 300 eV | 126 | one point |  | −945.18202 | 6.001 6.010 8.196 8.370 |
| VASP | supercell | pbesol | 300 eV | 125 | one point | +2 | −950.94362 | 5.966 5.987 7.818 8.244 |
| VASP | supercell | pbesol | 300 eV | 125 | one point | +2 | −951.29551 | 5.963 5.986 7.440 8.183 |
| VASP | supercell | pbesol | 300 eV | 125 | one point |  | −936.86350 | 6.149 6.912 8.094 8.221 |
| VASP | supercell | pbesol | 300 eV | 125 | one point |  | −936.86392 | 6.142 6.914 8.096 8.222 |
| VASP | supercell | pbesol | 300 eV | 125 | one point |  | −936.86245 | 6.147 6.919 8.095 8.223 |
| VASP | supercell | pbesol | 300 eV | 125 | one point | +1 | −944.06401 | 5.987 7.047 8.131 8.256; 5.945 6.000 7.436 8.145 |
| VASP | supercell | pbesol | 300 eV | 125 | one point | +1 | −944.06393 | 5.985 7.065 8.134 8.258; 5.944 5.998 7.454 8.148 |
| VASP | supercell | pbesol | 300 eV | 125 | one point | +1 | −944.06392 | 5.984 7.046 8.134 8.260; 5.945 5.997 7.434 8.148 |
| VASP | supercell | r2scan+rvv10 | 420 eV | 126 | one point |  | −1601.74466 | 6.064 6.082 8.809 9.001 |
| VASP | supercell | r2scan+rvv10 | 420 eV | 125 | one point | +2 | −1607.79456 | 6.034 6.065 7.961 8.799 |
| VASP | supercell | r2scan+rvv10 | 420 eV | 125 | one point |  | −1592.65706 | 6.269 7.086 8.692 8.832 |
| VASP | supercell | r2scan+rvv10 | 420 eV | 125 | one point | +1 | −1600.23395 | 6.065 7.218 8.740 8.876; 6.020 6.082 7.970 8.756 |
| VASP | supercell | hse06 | 420 eV | 125 | one point | +2 | −1120.41538 | 5.115 5.167 8.183 9.041 |
| VASP | supercell | hse06 | 420 eV | 126 | one point |  | −1115.36856 | 5.141 5.189 9.043 9.269 |
| VASP | supercell | hse06 | 420 eV | 125 | one point | +1 | −1112.88693 | 5.166 6.671 8.970 9.131; 5.101 5.185 8.164 8.993 |
| VASP | supercell | hse06 | 420 eV | 125 | one point |  | −1105.41603 | 5.367 6.542 8.921 9.083 |
